# A swap for S4: Sn2B2OF8

Its self-consistent runs, the preliminary ones and those for corrections included. Energies and band edges depend on the cutoff and k-points, and different programs and functionals share no zero. A gap that is reported also takes in k-points off these meshes
| Program | Functional | Cutoff (eV) | Cell | Å³/atom | k-points | Energy (eV) | Band edges on its mesh (eV) | Pressure (GPa) | Largest force (eV/Å) |
| --- | --- | --- | --- | --- | --- | --- | --- | --- | --- |
| Our DFT code | r2scan+rvv10 | 500 | Sn4B4O2F16 | 12.649 | 16 | −38878.84041 | 3.8350 8.5126 | −0.305 | 0.0934 |
| Our DFT code | r2scan+rvv10 | 500 | Sn4B4O2F16 | 12.646 | 16 | −38878.84278 | 3.8597 8.5352 | −0.001 | 0.0017 |
| Our DFT code | r2scan+rvv10 | 500 | Sn4B4O2F16 | 12.646 | 71 | −38878.84283 | 3.8556 8.5470 | −0.001 | 0.0017 |
| Our DFT code | r2scan+rvv10 | 500 | Sn20B20O10F80 | 12.646 | 6 | −194393.20566 | 3.9659 8.2524 | 0.274 | 0.0133 |
| Our DFT code | r2scan+rvv10 (spin) | 500 | Sn20B20O10F80 | 12.646 | 6 | −194393.20566 | 3.9659 8.2524 | 0.274 | 0.0133 |
| Our DFT code | r2scan+rvv10 | 500 | Sn20B20O10F80 | 12.646 | 6 | −194392.83525 | 4.1284 8.0636 | 0.300 | 0.0193 |
| Our DFT code | r2scan+rvv10 (spin) | 500 | Sn20B20O10F80 | 12.646 | 6 | −194392.83525 | 4.1284 8.0636 | 0.300 | 0.0193 |
| Our DFT code | r2scan+rvv10 | 500 | Sn20B20O10F80 | 12.646 | 6 | −194392.66844 | 4.0161 8.4891 | 0.363 | 0.0107 |
| Our DFT code | r2scan+rvv10 (spin) | 500 | Sn20B20O10F80 | 12.646 | 6 | −194392.66844 | 4.0161 8.4891 | 0.363 | 0.0107 |
| Our DFT code | r2scan+rvv10 | 500 | Sn4B4O2F16 | 12.646 | 31 | −38878.84283 | 3.8597 8.5786 | −0.001 | 0.0018 |
| Our DFT code | r2scan+rvv10 | 500 | Sn4B4O2F16 | 12.646 | 16 | −38878.84278 | 3.8597 8.5352 |  |  |
| Our DFT code | r2scan+rvv10 | 500 | Sn4B4O2F16 | 12.646 | 22 | −38878.84274 | 3.8597 8.5786 | −0.001 | 0.0018 |
| Our DFT code | r2scan+rvv10 | 500 | Sn20B20O10F80 | 12.646 | 7 | −194393.20612 | 3.9659 8.2605 | 0.274 | 0.0133 |
| Our DFT code | r2scan+rvv10 | 500 | Sn20B20O10F80 | 12.646 | 6 | −194394.23928 | 3.8744 8.5659 | 0.136 | 0.0075 |
| Our DFT code | r2scan+rvv10 | 500 | Sn20B20O10F80 | 12.646 | 7 | −194394.23974 | 3.8744 8.5659 | 0.136 | 0.0075 |
